# Adsorption, meant for HSE06, for F1-1: Sc2SnI8

Its self-consistent runs, the preliminary ones and those for corrections included. Energies and band edges depend on the cutoff and k-points, and different programs and functionals share no zero. A gap that is reported also takes in k-points off these meshes
| Program | Functional | Cutoff (eV) | Cell | Å³/atom | k-points | Energy (eV) | Band edges on its mesh (eV) | Pressure (GPa) | Largest force (eV/Å) |
| --- | --- | --- | --- | --- | --- | --- | --- | --- | --- |
| Our DFT code | r2scan+rvv10 | 500 | Sc4Sn2I16 | 39.310 | 7 | −141073.82599 | 5.0573 7.0367 | −0.144 | 0.0240 |
| Our DFT code | r2scan+rvv10 | 500 | Sc4Sn2I16 | 38.980 | 7 | −141073.82930 | 5.1714 7.1341 | −0.000 | 0.0018 |
| Our DFT code | r2scan+rvv10 | 500 | Sc4Sn2I16 | 38.980 | 31 | −141073.82875 | 5.2318 7.1225 | 0.000 | 0.0019 |
| Our DFT code | r2scan+rvv10 | 500 | I32Sn4Sc8 | 72.404 | 2 | −282146.07625 | −0.0540 1.9972 | 0.008 | 0.0069 |
| Our DFT code | r2scan+rvv10 (spin) | 500 | I32Sn4Sc8H1 | 70.795 | 2 | −282159.64776 |  | 0.091 | 0.2320 |
| Our DFT code | r2scan+rvv10 (spin) | 500 | I32Sn4Sc8H1 | 70.795 | 2 | −282159.64735 |  | 0.091 | 0.2328 |
| Our DFT code | r2scan+rvv10 (spin) | 500 | I32Sn4Sc8H1 | 70.795 | 2 | −282159.86594 | 0.0178 0.1435 | −0.042 | 0.7583 |
| Our DFT code | r2scan+rvv10 (spin) | 500 | I32Sn4Sc8H1 | 70.795 | 2 | −282159.85087 | 1.7078 1.9478 | 0.133 | 1.0407 |
| Our DFT code | r2scan+rvv10 (spin) | 500 | I32Sn4Sc8H1 | 70.795 | 2 | −282160.21877 | 0.8430 1.5121 | 0.070 | 0.4233 |
| Our DFT code | r2scan+rvv10 (spin) | 500 | I32Sn4Sc8H1 | 70.795 | 2 | −282160.21859 | 0.8458 1.5148 | 0.071 | 0.4056 |
| Our DFT code | r2scan+rvv10 (spin) | 500 | I32Sn4Sc8H1 | 70.795 | 2 | −282159.66258 | 1.9805 1.9923 | 0.024 | 0.1831 |
| Our DFT code | r2scan+rvv10 (spin) | 500 | I32Sn4Sc8H1 | 70.795 | 6 | −282160.21113 | 0.8444 1.4976 | 0.072 | 0.4271 |
| Our DFT code | r2scan+rvv10 | 500 | I32Sn4Sc8 | 72.404 | 6 | −282146.04089 | 0.0602 1.9704 | 0.012 | 0.0225 |
| Our DFT code | r2scan+rvv10 | 500 | I32Sn4Sc8 | 72.404 | 2 | −282146.05077 | −0.0551 1.9976 | 0.008 | 0.0207 |
| Our DFT code | r2scan+rvv10 | 500 | I32Sn4Sc8 | 72.404 | 2 | −282146.05101 | −0.0536 1.9976 | 0.010 | 0.0069 |
| Our DFT code | r2scan+rvv10 | 500 | H2 | 975.000 | 1 | −31.80139 | −10.7587 0.1264 | 0.000 | 0.0089 |
